# A search under pressure: K4TlSb6AuO18

DFT here is VASP in r²SCAN+rVV10.

Au at 2.5 GPa, as DFT relaxed it:
Fm-3m; a 4.081, b 4.081, c 4.081, α 90.0, β 90.0, γ 90.0
Au 4a 0.000 0.000 0.000
Au has 12 neighbours at 2.89 Å.

VASP's OSZICAR for Au at 2.5 GPa, and the stress from its OUTCAR, to which the script adds a correction for the finite basis (the Pulay stress):
       N       E                     dE             d eps       ncg     rms          rms(c)
DAV:   1    -0.494389205212E+02   -0.49439E+02   -0.59829E-01  7976   0.126E+01    0.530E+00
DAV:   2    -0.494256498696E+02    0.13271E-01   -0.87642E-03  7904   0.181E+00    0.353E+00
DAV:   3    -0.494250104971E+02    0.63937E-03   -0.33863E-03  7936   0.837E-01    0.653E-01
DAV:   4    -0.494248945654E+02    0.11593E-03   -0.27933E-04  7320   0.447E-01    0.307E-02
DAV:   5    -0.494249042700E+02   -0.97046E-05   -0.14236E-05  6768   0.374E-02    0.172E-02
DAV:   6    -0.494249064789E+02   -0.22089E-05   -0.37076E-07  6400   0.147E-02    0.122E-03
DAV:   7    -0.494249065493E+02   -0.70379E-07   -0.81466E-08  3880   0.269E-03
   1 F= -.49424907E+02 E0= -.49424398E+02  d E =-.101717E-02
  in kB      27.05915    27.05915    27.05915     0.00000     0.00000    -0.00000
  external pressure =       27.06 kB  Pullay stress =        0.00 kB

TlSbO3 at 2.5 GPa, as DFT relaxed it:
R-3; a 5.307, b 5.307, c 19.980, α 90.0, β 90.0, γ 120.0
Tl 6c 0.333 0.667 0.035
Sb 6c 0.000 0.000 0.166
O 18f 0.952 0.667 0.222
Tl has 3 O at 2.53 Å; Sb has 6 O at 1.99–2.00 Å.

VASP's OSZICAR for TlSbO3 at 2.5 GPa, and the stress from its OUTCAR, to which the script adds a correction for the finite basis (the Pulay stress):
       N       E                     dE             d eps       ncg     rms          rms(c)
DAV:   1    -0.204664169996E+03   -0.20466E+03   -0.22377E+00 15024   0.335E+01    0.233E+00
DAV:   2    -0.204577834192E+03    0.86336E-01   -0.33831E-01 15608   0.192E+01    0.672E-01
DAV:   3    -0.204578595451E+03   -0.76126E-03   -0.81183E-02 15624   0.537E+00    0.620E-01
DAV:   4    -0.204578875968E+03   -0.28052E-03   -0.58636E-03 15592   0.882E-01    0.679E-01
DAV:   5    -0.204580347640E+03   -0.14717E-02   -0.33337E-03 15600   0.211E+00    0.258E-01
DAV:   6    -0.204578912980E+03    0.14347E-02   -0.37340E-03 14920   0.202E+00    0.128E-01
DAV:   7    -0.204578969546E+03   -0.56566E-04   -0.53722E-04 13728   0.157E-01    0.160E-01
DAV:   8    -0.204578984905E+03   -0.15359E-04   -0.10250E-04 11960   0.161E-01    0.193E-01
DAV:   9    -0.204579022923E+03   -0.38018E-04   -0.68441E-05 11866   0.165E-01    0.236E-01
DAV:  10    -0.204579232604E+03   -0.20968E-03   -0.37094E-04 13048   0.445E-01    0.360E-01
DAV:  11    -0.204579321102E+03   -0.88497E-04   -0.11778E-04 13616   0.114E-01    0.438E-01
DAV:  12    -0.204579293871E+03    0.27231E-04   -0.26164E-06  6816   0.519E-02    0.422E-01
DAV:  13    -0.204579322297E+03   -0.28426E-04   -0.19794E-06  6168   0.434E-02    0.438E-01
DAV:  14    -0.204579190240E+03    0.13206E-03   -0.52422E-05 11056   0.122E-01    0.358E-01
DAV:  15    -0.204579002592E+03    0.18765E-03   -0.43894E-04 13808   0.338E-01    0.147E-01
DAV:  16    -0.204578993106E+03    0.94870E-05   -0.74391E-05 12896   0.135E-01    0.953E-02
DAV:  17    -0.204578987068E+03    0.60373E-05   -0.69191E-06  7800   0.108E-01    0.600E-02
DAV:  18    -0.204578983374E+03    0.36938E-05   -0.21982E-05  8304   0.118E-01    0.212E-02
DAV:  19    -0.204578984015E+03   -0.64025E-06   -0.81419E-06  6408   0.340E-02
   1 F= -.20457898E+03 E0= -.20457898E+03  d E =-.261616E-17
  in kB      23.77918    23.77918    23.69277    -0.00009     0.00000     0.00000
  external pressure =       23.75 kB  Pullay stress =        0.00 kB

TlSbO4 at 2.5 GPa, as DFT relaxed it:
P21/c; a 7.631, b 5.293, c 7.450, α 90.0, β 100.5, γ 90.0
Tl 4e 0.350 0.269 0.117
Sb 4e 0.837 0.240 0.694
O 4e 0.061 0.080 0.193
O 4e 0.170 0.617 0.058
O 4e 0.611 0.046 0.680
O 4e 0.318 0.468 0.383
Tl has 5 O at 2.13–2.30 Å; Sb has 6 O at 1.96–2.00 Å.

VASP's OSZICAR for TlSbO4 at 2.5 GPa, and the stress from its OUTCAR, to which the script adds a correction for the finite basis (the Pulay stress):
       N       E                     dE             d eps       ncg     rms          rms(c)
DAV:   1    -0.435282772814E+03   -0.43528E+03   -0.95611E+00  7360   0.385E+01    0.351E+00
DAV:   2    -0.435218173535E+03    0.64599E-01   -0.10183E+00  8224   0.190E+01    0.246E+00
DAV:   3    -0.435236382141E+03   -0.18209E-01   -0.19264E-01  8280   0.376E+00    0.171E+00
DAV:   4    -0.435241192438E+03   -0.48103E-02   -0.37296E-02  8280   0.339E+00    0.221E-01
DAV:   5    -0.435240998143E+03    0.19430E-03   -0.82667E-03  7800   0.139E+00    0.805E-02
DAV:   6    -0.435241164099E+03   -0.16596E-03   -0.23932E-03  8280   0.448E-01    0.622E-02
DAV:   7    -0.435241194341E+03   -0.30241E-04   -0.69476E-04  7824   0.268E-01    0.162E-02
DAV:   8    -0.435241214458E+03   -0.20118E-04   -0.20706E-04  5680   0.144E-01    0.105E-02
DAV:   9    -0.435241218958E+03   -0.45001E-05   -0.70845E-05  4208   0.937E-02
   1 F= -.43524122E+03 E0= -.43524122E+03  d E =-.232196E-78
  in kB      23.29885    23.42440    23.39205     0.00000     0.00000    -0.01217
  external pressure =       23.37 kB  Pullay stress =        0.00 kB

KSb5O13 at 2.5 GPa, as DFT relaxed it:
Cmcm; a 6.563, b 8.896, c 16.706, α 90.0, β 90.0, γ 90.0
K 4c 0.500 0.873 0.250
Sb 8f 0.500 0.615 0.078
Sb 4b 0.500 0.000 0.000
Sb 8f 0.500 0.767 0.861
O 4c 0.500 0.182 0.250
O 8f 0.500 0.552 0.848
O 8f 0.500 0.015 0.114
O 8e 0.810 0.000 0.000
O 16h 0.703 0.730 0.133
O 8f 0.500 0.227 0.010
K has 7 O at 2.61–2.75 Å; Sb has 6 O at 1.90–2.14 Å.

VASP's OSZICAR for KSb5O13 at 2.5 GPa, and the stress from its OUTCAR, to which the script adds a correction for the finite basis (the Pulay stress):
       N       E                     dE             d eps       ncg     rms          rms(c)
DAV:   1    -0.481025395934E+03   -0.48103E+03   -0.69657E+00 13072   0.298E+01    0.383E+00
DAV:   2    -0.481005326153E+03    0.20070E-01   -0.85184E-01 14728   0.120E+01    0.203E+00
DAV:   3    -0.481009152210E+03   -0.38261E-02   -0.18895E-01 14760   0.545E+00    0.118E+00
DAV:   4    -0.481012528768E+03   -0.33766E-02   -0.33541E-02 14232   0.223E+00    0.856E-01
DAV:   5    -0.481013475575E+03   -0.94681E-03   -0.62830E-03 14752   0.854E-01    0.294E-01
DAV:   6    -0.481012680494E+03    0.79508E-03   -0.23376E-03 14656   0.837E-01    0.226E-01
DAV:   7    -0.481012681183E+03   -0.68888E-06   -0.72067E-04 13784   0.233E-01    0.305E-02
DAV:   8    -0.481012702480E+03   -0.21297E-04   -0.12879E-04 10032   0.117E-01    0.142E-02
DAV:   9    -0.481012710082E+03   -0.76024E-05   -0.12907E-05  6160   0.622E-02
   1 F= -.48101271E+03 E0= -.48101271E+03  d E =-.500277E-34
  in kB      21.59285    21.68487    21.87721     0.00000    -0.00000     0.00000
  external pressure =       21.72 kB  Pullay stress =        0.00 kB

KSbO3 at 2.5 GPa, as DFT relaxed it:
Pn-3 (origin choice 1); a 9.510, b 9.510, c 9.510, α 90.0, β 90.0, γ 90.0
K 4c 0.750 0.750 0.750
K 8e 0.151 0.151 0.151
Sb 12g 0.341 0.500 0.000
O 24h 0.790 0.504 0.159
O 12f 0.860 0.500 0.500
K has 6 O at 2.59–2.84 Å; Sb has 6 O at 1.96–2.01 Å.

VASP's OSZICAR for KSbO3 at 2.5 GPa, and the stress from its OUTCAR, to which the script adds a correction for the finite basis (the Pulay stress):
       N       E                     dE             d eps       ncg     rms          rms(c)
DAV:   1    -0.719822316858E+03   -0.71982E+03   -0.11481E+01  4770   0.352E+01    0.636E+00
DAV:   2    -0.719316718461E+03    0.50560E+00   -0.19502E+00  5205   0.212E+01    0.206E+00
DAV:   3    -0.719306824357E+03    0.98941E-02   -0.72347E-01  5280   0.690E+00    0.169E+00
DAV:   4    -0.719311855650E+03   -0.50313E-02   -0.74066E-02  5265   0.194E+00    0.184E+00
DAV:   5    -0.719322104322E+03   -0.10249E-01   -0.23549E-02  5280   0.191E+00    0.100E+00
DAV:   6    -0.719313619490E+03    0.84848E-02   -0.22500E-02  5145   0.171E+00    0.518E-01
DAV:   7    -0.719313341185E+03    0.27831E-03   -0.91115E-03  5085   0.838E-01    0.321E-01
DAV:   8    -0.719313385406E+03   -0.44221E-04   -0.91494E-04  4725   0.157E-01    0.541E-01
DAV:   9    -0.719313489513E+03   -0.10411E-03   -0.35948E-04  3975   0.251E-01    0.859E-02
DAV:  10    -0.719313515875E+03   -0.26363E-04   -0.13087E-04  3255   0.795E-02    0.896E-02
DAV:  11    -0.719313518323E+03   -0.24476E-05   -0.12904E-05  2355   0.724E-02
   1 F= -.71931352E+03 E0= -.71931352E+03  d E =-.172500E-21
  in kB      23.72279    23.72279    23.72279     0.00000    -0.00000     0.00000
  external pressure =       23.72 kB  Pullay stress =        0.00 kB
